# A shear to the peak of the stress for S16: KGdAl8O14

Its self-consistent runs, the preliminary ones and those for corrections included. Energies and band edges depend on the cutoff and k-points, and different programs and functionals share no zero. A gap that is reported also takes in k-points off these meshes
| Program | Functional | Cutoff (eV) | Cell | Å³/atom | k-points | Energy (eV) | Band edges on its mesh (eV) | Pressure (GPa) | Largest force (eV/Å) |
| --- | --- | --- | --- | --- | --- | --- | --- | --- | --- |
| Our DFT code | r2scan+rvv10 (spin) | 500 | K1Gd1Al8O14 | 9.648 | 20 | −23203.15132 | 8.4912 12.1798 | 0.264 | 0.0424 |
| Our DFT code | r2scan+rvv10 (spin) | 500 | K1Gd1Al8O14 | 9.660 | 20 | −23203.15181 | 8.4744 12.1588 | −0.012 | 0.0041 |
| Our DFT code | r2scan+rvv10 (spin) | 500 | K1Gd1Al8O14 | 9.660 | 64 | −23203.15189 | 8.4744 12.1584 | −0.012 | 0.0041 |
| Our DFT code | r2scan+rvv10 (spin) | 500 | K1Gd1Al8O14 | 9.660 | 38 | −23203.13713 | 8.4475 12.1608 | 0.011 | 0.0016 |
| Our DFT code | r2scan+rvv10 (spin) | 500 | K1Gd1Al8O14 | 9.757 | 38 | −23203.11044 | 8.2778 12.0293 | −1.751 | 0.0008 |
| Our DFT code | r2scan+rvv10 (spin) | 500 | K1Gd1Al8O14 | 9.757 | 38 | −23203.11091 | 8.3365 12.0070 | −1.816 | 0.0006 |
| Our DFT code | r2scan+rvv10 (spin) | 500 | K1Gd1Al8O14 | 9.757 | 38 | −23203.11220 | 8.3379 11.9779 | −2.009 | 0.0015 |
| Our DFT code | r2scan+rvv10 (spin) | 500 | K1Gd1Al8O14 | 9.660 | 38 | −23203.13238 | 8.4494 12.1502 | −0.017 | 0.0007 |
| Our DFT code | r2scan+rvv10 (spin) | 500 | K1Gd1Al8O14 | 9.660 | 38 | −23203.12771 | 8.4474 12.1604 | 0.015 | 0.0019 |
| Our DFT code | r2scan+rvv10 (spin) | 500 | K1Gd1Al8O14 | 9.660 | 38 | −23203.13714 | 8.4471 12.1597 | −0.000 | 0.0019 |
| Our DFT code | r2scan+rvv10 (spin) | 500 | K1Gd1Al8O14 | 9.662 | 38 | −23202.91630 | 8.4629 12.1866 | 0.250 | 0.0007 |
| Our DFT code | r2scan+rvv10 (spin) | 500 | K1Gd1Al8O14 | 9.674 | 38 | −23202.91661 | 8.4511 12.1625 | −0.012 | 0.0011 |
| Our DFT code | r2scan+rvv10 (spin) | 500 | K1Gd1Al8O14 | 9.691 | 38 | −23202.21575 | 8.4519 12.1985 | 0.393 | 0.0045 |
| Our DFT code | r2scan+rvv10 (spin) | 500 | K1Gd1Al8O14 | 9.708 | 38 | −23202.21561 | 8.4404 12.1627 | 0.024 | 0.0099 |
| Our DFT code | r2scan+rvv10 (spin) | 500 | K1Gd1Al8O14 | 9.743 | 38 | −23201.06507 | 8.4138 12.1788 | 0.370 | 0.0040 |
| Our DFT code | r2scan+rvv10 (spin) | 500 | K1Gd1Al8O14 | 9.759 | 38 | −23201.06129 | 8.4061 12.1435 | 0.021 | 0.0109 |
| Our DFT code | r2scan+rvv10 (spin) | 500 | K1Gd1Al8O14 | 9.809 | 38 | −23199.49195 | 8.3583 12.1462 | 0.313 | 0.0076 |
| Our DFT code | r2scan+rvv10 (spin) | 500 | K1Gd1Al8O14 | 9.822 | 38 | −23199.48299 | 8.3533 12.1134 | 0.018 | 0.0087 |
| Our DFT code | r2scan+rvv10 (spin) | 500 | K1Gd1Al8O14 | 9.885 | 38 | −23197.56315 | 8.2644 12.1575 | 0.691 | 0.0021 |
| Our DFT code | r2scan+rvv10 (spin) | 500 | K1Gd1Al8O14 | 9.919 | 38 | −23197.60113 | 8.1387 12.2808 | 2.696 | 0.0090 |
| Our DFT code | r2scan+rvv10 (spin) | 500 | K1Gd1Al8O14 | 10.104 | 38 | −23197.68997 | 7.9326 12.0393 | 0.568 | 0.0104 |
| Our DFT code | r2scan+rvv10 (spin) | 500 | K1Gd1Al8O14 | 10.149 | 38 | −23197.84069 | 8.0636 12.0728 | 3.680 | 0.0099 |
| Our DFT code | r2scan+rvv10 (spin) | 500 | K1Gd1Al8O14 | 10.354 | 38 | −23197.89718 | 7.7501 11.6476 | 0.986 | 0.0101 |
| Our DFT code | r2scan+rvv10 (spin) | 500 | K1Gd1Al8O14 | 10.204 | 38 | −23197.90857 | 7.9780 11.9756 | 2.915 | 0.0041 |
| Our DFT code | r2scan+rvv10 (spin) | 500 | K1Gd1Al8O14 | 10.197 | 38 | −23197.90716 | 7.9891 11.9895 | 3.074 | 0.0083 |
| Our DFT code | r2scan+rvv10 (spin) | 500 | K1Gd1Al8O14 | 10.187 | 38 | −23197.92132 | 8.0068 12.0120 | 3.757 | 0.0075 |
| Our DFT code | r2scan+rvv10 (spin) | 500 | K1Gd1Al8O14 | 10.245 | 38 | −23197.97035 | 7.9116 11.9107 | 4.037 | 0.0101 |
| Our DFT code | r2scan+rvv10 (spin) | 500 | K1Gd1Al8O14 | 10.403 | 38 | −23198.05705 | 7.6372 11.6307 | 2.949 | 0.0095 |
| Our DFT code | r2scan+rvv10 (spin) | 500 | K1Gd1Al8O14 | 10.611 | 38 | −23198.14099 | 7.2977 11.2817 | 0.950 | 0.0089 |
| Our DFT code | r2scan+rvv10 (spin) | 500 | K1Gd1Al8O14 | 10.680 | 38 | −23198.16702 | 7.2018 11.1742 | 0.064 | 0.0128 |
| Our DFT code | r2scan+rvv10 (spin) | 500 | K1Gd1Al8O14 | 10.680 | 38 | −23198.17382 | 7.2103 11.1793 | −0.081 | 0.0037 |
| Our DFT code | r2scan+rvv10 (spin) | 500 | K1Gd1Al8O14 | 9.791 | 38 | −23200.32100 | 8.3824 12.1249 | −0.033 | 0.0014 |
| Our DFT code | r2scan+rvv10 (spin) | 500 | K1Gd1Al8O14 | 9.854 | 38 | −23198.55821 | 8.3183 12.1131 | 0.176 | 0.0141 |
| Our DFT code | r2scan+rvv10 (spin) | 500 | K1Gd1Al8O14 | 9.862 | 38 | −23198.55377 | 8.3124 12.0936 | −0.004 | 0.0055 |
| Our DFT code | r2scan+rvv10 (spin) | 500 | K1Gd1Al8O14 | 9.842 | 38 | −23199.02854 | 8.3341 12.1015 | −0.012 | 0.0084 |
| Our DFT code | r2scan+rvv10 (spin) | 500 | K1Gd1Al8O14 | 9.882 | 38 | −23198.06145 | 8.2878 12.0951 | 0.081 | 0.0073 |
